# The sliding calculation for F2-1: Sn4B6Pb5O18

Its self-consistent runs
| Program | Functional | Cutoff (eV) | Cell | Å³/atom | k-points | Energy (eV) | Pressure (GPa) | Largest force (eV/Å) |
| --- | --- | --- | --- | --- | --- | --- | --- | --- |
| VASP | r2scan+rvv10 | 600 | Pb5Sn4B6O18 | 15.913 | 22 | −586.51777 | −0.006 | 0.0426 |
| VASP | r2scan+rvv10 | 600 | Pb5Sn4B6O18 | 16.951 | 22 | −584.91775 | 1.047 | 2.1172 |
| VASP | r2scan+rvv10 | 600 | Pb5Sn4B6O18 | 16.213 | 22 | −586.50147 | −0.154 | 0.0787 |
| VASP | r2scan+rvv10 | 600 | Pb5Sn4B6O18 | 17.978 | 22 | −585.57100 | 0.229 | 0.7624 |
| VASP | r2scan+rvv10 | 600 | Pb5Sn4B6O18 | 18.435 | 22 | −585.66476 | 0.024 | 0.5510 |
| VASP | r2scan+rvv10 | 600 | Pb5Sn4B6O18 | 19.200 | 22 | −585.68346 | −0.161 | 0.6356 |
| VASP | r2scan+rvv10 | 600 | Pb5Sn4B6O18 | 18.895 | 22 | −585.69013 | −0.107 | 0.6071 |
| VASP | r2scan+rvv10 | 600 | Pb5Sn4B6O18 | 16.452 | 22 | −585.72653 | 0.522 | 0.8796 |
| VASP | r2scan+rvv10 | 600 | Pb5Sn4B6O18 | 17.111 | 22 | −585.92126 | 0.087 | 0.5285 |
| VASP | r2scan+rvv10 | 600 | Pb5Sn4B6O18 | 17.776 | 22 | −585.94792 | −0.135 | 0.3804 |
| VASP | r2scan+rvv10 | 600 | Pb5Sn4B6O18 | 17.551 | 22 | −585.95222 | −0.080 | 0.3872 |
| VASP | r2scan+rvv10 | 600 | Pb5Sn4B6O18 | 16.452 | 22 | −585.71748 | 0.490 | 0.8806 |
| VASP | r2scan+rvv10 | 600 | Pb5Sn4B6O18 | 17.033 | 22 | −585.87021 | 0.131 | 0.5809 |
| VASP | r2scan+rvv10 | 600 | Pb5Sn4B6O18 | 17.840 | 22 | −585.89864 | −0.119 | 0.3885 |
| VASP | r2scan+rvv10 | 600 | Pb5Sn4B6O18 | 17.539 | 22 | −585.90464 | −0.049 | 0.4432 |
| VASP | r2scan+rvv10 | 600 | Pb5Sn4B6O18 | 16.832 | 22 | −585.18622 | 0.887 | 1.2498 |
| VASP | r2scan+rvv10 | 600 | Pb5Sn4B6O18 | 17.752 | 22 | −585.66769 | 0.183 | 0.5377 |
| VASP | r2scan+rvv10 | 600 | Pb5Sn4B6O18 | 18.150 | 22 | −585.73266 | 0.019 | 0.5693 |
| VASP | r2scan+rvv10 | 600 | Pb5Sn4B6O18 | 18.693 | 22 | −585.74834 | −0.123 | 0.6146 |
| VASP | r2scan+rvv10 | 600 | Pb5Sn4B6O18 | 17.131 | 22 | −584.40934 | 1.523 | 1.5071 |
| VASP | r2scan+rvv10 | 600 | Pb5Sn4B6O18 | 18.329 | 22 | −585.47316 | 0.309 | 0.4652 |
| VASP | r2scan+rvv10 | 600 | Pb5Sn4B6O18 | 18.873 | 22 | −585.60198 | 0.045 | 0.3192 |
| VASP | r2scan+rvv10 | 600 | Pb5Sn4B6O18 | 19.615 | 22 | −585.63035 | −0.129 | 0.4036 |
| VASP | r2scan+rvv10 | 600 | Pb5Sn4B6O18 | 19.408 | 22 | −585.63308 | −0.097 | 0.3817 |
| VASP | r2scan+rvv10 | 600 | Pb5Sn4B6O18 | 17.451 | 22 | −583.64649 | 2.151 | 2.4411 |
| VASP | r2scan+rvv10 | 600 | Pb5Sn4B6O18 | 18.649 | 22 | −585.24152 | 0.478 | 0.6888 |
| VASP | r2scan+rvv10 | 600 | Pb5Sn4B6O18 | 19.356 | 22 | −585.48164 | 0.078 | 0.4177 |
| VASP | r2scan+rvv10 | 600 | Pb5Sn4B6O18 | 20.452 | 22 | −585.52126 | −0.144 | 0.5276 |
| VASP | r2scan+rvv10 | 600 | Pb5Sn4B6O18 | 20.091 | 22 | −585.53164 | −0.107 | 0.4886 |
| VASP | r2scan+rvv10 | 600 | Pb5Sn4B6O18 | 16.372 | 22 | −585.90916 | 0.373 | 0.6808 |
| VASP | r2scan+rvv10 | 600 | Pb5Sn4B6O18 | 16.934 | 22 | −586.03491 | 0.029 | 0.3640 |
| VASP | r2scan+rvv10 | 600 | Pb5Sn4B6O18 | 17.327 | 22 | −586.04659 | −0.123 | 0.4101 |
| VASP | r2scan+rvv10 | 600 | Pb5Sn4B6O18 | 16.233 | 22 | −586.05379 | 0.342 | 0.6766 |
| VASP | r2scan+rvv10 | 600 | Pb5Sn4B6O18 | 16.650 | 22 | −586.11983 | 0.083 | 0.5266 |
| VASP | r2scan+rvv10 | 600 | Pb5Sn4B6O18 | 16.969 | 22 | −586.12660 | −0.066 | 0.5472 |
| VASP | r2scan+rvv10 | 600 | Pb5Sn4B6O18 | 16.452 | 22 | −585.85248 | 0.420 | 0.7373 |
| VASP | r2scan+rvv10 | 600 | Pb5Sn4B6O18 | 17.037 | 22 | −585.98931 | 0.046 | 0.4919 |
| VASP | r2scan+rvv10 | 600 | Pb5Sn4B6O18 | 17.395 | 22 | −586.00162 | −0.083 | 0.4551 |
| VASP | r2scan+rvv10 | 600 | Pb5Sn4B6O18 | 16.572 | 22 | −585.65912 | 0.495 | 1.2109 |
| VASP | r2scan+rvv10 | 600 | Pb5Sn4B6O18 | 17.233 | 22 | −585.85715 | 0.088 | 0.7338 |
| VASP | r2scan+rvv10 | 600 | Pb5Sn4B6O18 | 17.916 | 22 | −585.88406 | −0.112 | 0.4712 |
| VASP | r2scan+rvv10 | 600 | Pb5Sn4B6O18 | 17.720 | 22 | −585.88779 | −0.066 | 0.5112 |
| VASP | r2scan+rvv10 | 600 | Pb5Sn4B6O18 | 16.951 | 22 | −584.81764 | 1.200 | 1.1993 |
| VASP | r2scan+rvv10 | 600 | Pb5Sn4B6O18 | 18.030 | 22 | −585.56465 | 0.267 | 0.3556 |
| VASP | r2scan+rvv10 | 600 | Pb5Sn4B6O18 | 18.507 | 22 | −585.66335 | 0.051 | 0.2915 |
| VASP | r2scan+rvv10 | 600 | Pb5Sn4B6O18 | 19.240 | 22 | −585.68476 | −0.142 | 0.3772 |
| VASP | r2scan+rvv10 | 600 | Pb5Sn4B6O18 | 18.976 | 22 | −585.69126 | −0.078 | 0.3481 |
| VASP | r2scan+rvv10 | 600 | Pb5Sn4B6O18 | 16.452 | 22 | −585.77710 | 0.503 | 0.7543 |
| VASP | r2scan+rvv10 | 600 | Pb5Sn4B6O18 | 17.103 | 22 | −585.96189 | 0.057 | 0.3876 |
| VASP | r2scan+rvv10 | 600 | Pb5Sn4B6O18 | 17.618 | 22 | −585.98114 | −0.122 | 0.3799 |
| VASP | r2scan+rvv10 | 600 | Pb5Sn4B6O18 | 17.451 | 22 | −583.81826 | 2.004 | 2.3328 |
| VASP | r2scan+rvv10 | 600 | Pb5Sn4B6O18 | 18.649 | 22 | −585.30369 | 0.405 | 0.5817 |
| VASP | r2scan+rvv10 | 600 | Pb5Sn4B6O18 | 19.314 | 22 | −585.50985 | 0.051 | 0.5403 |
| VASP | r2scan+rvv10 | 600 | Pb5Sn4B6O18 | 20.231 | 22 | −585.54817 | −0.146 | 0.6554 |
| VASP | r2scan+rvv10 | 600 | Pb5Sn4B6O18 | 19.979 | 22 | −585.55389 | −0.106 | 0.6340 |
| VASP | r2scan+rvv10 | 600 | Pb5Sn4B6O18 | 16.932 | 22 | −584.92780 | 1.110 | 1.2956 |
| VASP | r2scan+rvv10 | 600 | Pb5Sn4B6O18 | 17.966 | 22 | −585.59515 | 0.245 | 0.4109 |
| VASP | r2scan+rvv10 | 600 | Pb5Sn4B6O18 | 18.423 | 22 | −585.68461 | 0.043 | 0.2837 |
| VASP | r2scan+rvv10 | 600 | Pb5Sn4B6O18 | 19.126 | 22 | −585.70468 | −0.140 | 0.3661 |
| VASP | r2scan+rvv10 | 600 | Pb5Sn4B6O18 | 18.877 | 22 | −585.70968 | −0.087 | 0.3373 |
| VASP | r2scan+rvv10 | 600 | Pb5Sn4B6O18 | 16.133 | 22 | −586.21005 | 0.140 | 0.6920 |
| VASP | r2scan+rvv10 | 600 | Pb5Sn4B6O18 | 16.388 | 22 | −586.22990 | 0.002 | 0.5960 |
| VASP | r2scan+rvv10 | 600 | Pb5Sn4B6O18 | 17.171 | 22 | −584.21498 | 1.547 | 1.9557 |
| VASP | r2scan+rvv10 | 600 | Pb5Sn4B6O18 | 18.369 | 22 | −585.36709 | 0.349 | 0.6373 |
| VASP | r2scan+rvv10 | 600 | Pb5Sn4B6O18 | 18.962 | 22 | −585.53140 | 0.070 | 0.4239 |
| VASP | r2scan+rvv10 | 600 | Pb5Sn4B6O18 | 19.256 | 22 | −585.56376 | −0.026 | 0.4599 |
| VASP | r2scan+rvv10 | 600 | Pb5Sn4B6O18 | 19.803 | 22 | −585.57465 | −0.136 | 0.5260 |
| VASP | r2scan+rvv10 | 600 | Pb5Sn4B6O18 | 16.971 | 22 | −584.82203 | 1.129 | 1.2860 |
| VASP | r2scan+rvv10 | 600 | Pb5Sn4B6O18 | 18.024 | 22 | −585.53675 | 0.262 | 0.4407 |
| VASP | r2scan+rvv10 | 600 | Pb5Sn4B6O18 | 18.515 | 22 | −585.64259 | 0.045 | 0.3453 |
| VASP | r2scan+rvv10 | 600 | Pb5Sn4B6O18 | 19.370 | 22 | −585.66705 | −0.144 | 0.4607 |
| VASP | r2scan+rvv10 | 600 | Pb5Sn4B6O18 | 19.006 | 22 | −585.67070 | −0.097 | 0.4000 |
| VASP | r2scan+rvv10 | 600 | Pb5Sn4B6O18 | 17.211 | 22 | −584.31931 | 1.455 | 1.8828 |
| VASP | r2scan+rvv10 | 600 | Pb5Sn4B6O18 | 18.409 | 22 | −585.40575 | 0.308 | 0.5310 |
| VASP | r2scan+rvv10 | 600 | Pb5Sn4B6O18 | 18.970 | 22 | −585.54963 | 0.059 | 0.4478 |
| VASP | r2scan+rvv10 | 600 | Pb5Sn4B6O18 | 19.987 | 22 | −585.57830 | −0.149 | 0.4792 |
| VASP | r2scan+rvv10 | 600 | Pb5Sn4B6O18 | 19.578 | 22 | −585.58889 | −0.097 | 0.4623 |
| VASP | r2scan+rvv10 | 600 | Pb5Sn4B6O18 | 16.692 | 22 | −585.26015 | 0.791 | 1.7745 |
| VASP | r2scan+rvv10 | 600 | Pb5Sn4B6O18 | 17.557 | 22 | −585.68558 | 0.198 | 0.6940 |
| VASP | r2scan+rvv10 | 600 | Pb5Sn4B6O18 | 17.970 | 22 | −585.75554 | 0.011 | 0.5169 |
| VASP | r2scan+rvv10 | 600 | Pb5Sn4B6O18 | 18.557 | 22 | −585.77151 | −0.145 | 0.5729 |
| VASP | r2scan+rvv10 | 600 | Pb5Sn4B6O18 | 18.379 | 22 | −585.77436 | −0.106 | 0.5533 |
| VASP | r2scan+rvv10 | 600 | Pb5Sn4B6O18 | 16.412 | 22 | −585.76325 | 0.534 | 0.5782 |
| VASP | r2scan+rvv10 | 600 | Pb5Sn4B6O18 | 17.069 | 22 | −585.95542 | 0.083 | 0.3691 |
| VASP | r2scan+rvv10 | 600 | Pb5Sn4B6O18 | 17.672 | 22 | −585.97710 | −0.114 | 0.2850 |
| VASP | r2scan+rvv10 | 600 | Pb5Sn4B6O18 | 17.503 | 22 | −585.98060 | −0.072 | 0.3048 |
| VASP | r2scan+rvv10 | 600 | Pb5Sn4B6O18 | 17.471 | 22 | −583.68698 | 2.115 | 2.4448 |
| VASP | r2scan+rvv10 | 600 | Pb5Sn4B6O18 | 18.669 | 22 | −585.26894 | 0.443 | 0.6085 |
| VASP | r2scan+rvv10 | 600 | Pb5Sn4B6O18 | 19.366 | 22 | −585.49728 | 0.053 | 0.5627 |
| VASP | r2scan+rvv10 | 600 | Pb5Sn4B6O18 | 20.254 | 22 | −585.53393 | −0.141 | 0.6682 |
| VASP | r2scan+rvv10 | 600 | Pb5Sn4B6O18 | 20.065 | 22 | −585.53830 | −0.111 | 0.6519 |
| VASP | r2scan+rvv10 | 600 | Pb5Sn4B6O18 | 16.692 | 22 | −585.37327 | 0.721 | 1.4963 |
| VASP | r2scan+rvv10 | 600 | Pb5Sn4B6O18 | 17.509 | 22 | −585.72880 | 0.167 | 0.7616 |
| VASP | r2scan+rvv10 | 600 | Pb5Sn4B6O18 | 17.870 | 22 | −585.78167 | 0.022 | 0.5647 |
| VASP | r2scan+rvv10 | 600 | Pb5Sn4B6O18 | 18.423 | 22 | −585.79518 | −0.128 | 0.3927 |
| VASP | r2scan+rvv10 | 600 | Pb5Sn4B6O18 | 18.240 | 22 | −585.79795 | −0.078 | 0.4151 |
| VASP | r2scan+rvv10 | 600 | Pb5Sn4B6O18 | 16.213 | 22 | −586.24977 | 0.129 | 0.3331 |
| VASP | r2scan+rvv10 | 600 | Pb5Sn4B6O18 | 16.622 | 22 | −586.30071 | −0.134 | 0.2608 |
| VASP | r2scan+rvv10 | 600 | Pb5Sn4B6O18 | 17.451 | 22 | −583.49004 | 2.371 | 1.8558 |
| VASP | r2scan+rvv10 | 600 | Pb5Sn4B6O18 | 18.649 | 22 | −585.23485 | 0.516 | 0.5103 |
| VASP | r2scan+rvv10 | 600 | Pb5Sn4B6O18 | 19.388 | 22 | −585.49924 | 0.076 | 0.3843 |
| VASP | r2scan+rvv10 | 600 | Pb5Sn4B6O18 | 20.318 | 22 | −585.54292 | −0.131 | 0.4776 |
| VASP | r2scan+rvv10 | 600 | Pb5Sn4B6O18 | 20.073 | 22 | −585.54678 | −0.100 | 0.4555 |
| VASP | r2scan+rvv10 | 600 | Pb5Sn4B6O18 | 16.372 | 22 | −585.94682 | 0.369 | 0.6361 |
| VASP | r2scan+rvv10 | 600 | Pb5Sn4B6O18 | 16.938 | 22 | −586.06890 | 0.001 | 0.4214 |
| VASP | r2scan+rvv10 | 600 | Pb5Sn4B6O18 | 17.199 | 22 | −586.07615 | −0.101 | 0.3900 |
| VASP | r2scan+rvv10 | 600 | Pb5Sn4B6O18 | 16.652 | 22 | −585.47330 | 0.677 | 1.1538 |
| VASP | r2scan+rvv10 | 600 | Pb5Sn4B6O18 | 17.419 | 22 | −585.77886 | 0.152 | 0.6144 |
| VASP | r2scan+rvv10 | 600 | Pb5Sn4B6O18 | 17.764 | 22 | −585.82538 | 0.007 | 0.4862 |
| VASP | r2scan+rvv10 | 600 | Pb5Sn4B6O18 | 18.258 | 22 | −585.83409 | −0.135 | 0.5351 |
| VASP | r2scan+rvv10 | 600 | Pb5Sn4B6O18 | 18.092 | 22 | −585.83704 | −0.085 | 0.5192 |
| VASP | r2scan+rvv10 | 600 | Pb5Sn4B6O18 | 16.292 | 22 | −585.93919 | 0.361 | 0.5992 |
| VASP | r2scan+rvv10 | 600 | Pb5Sn4B6O18 | 16.758 | 22 | −586.02399 | 0.074 | 0.4727 |
| VASP | r2scan+rvv10 | 600 | Pb5Sn4B6O18 | 17.139 | 22 | −586.03500 | −0.067 | 0.4978 |
| VASP | r2scan+rvv10 | 600 | Pb5Sn4B6O18 | 16.292 | 22 | −586.14528 | 0.216 | 0.5047 |
| VASP | r2scan+rvv10 | 600 | Pb5Sn4B6O18 | 16.730 | 22 | −586.20581 | −0.053 | 0.5356 |
| VASP | r2scan+rvv10 | 600 | Pb5Sn4B6O18 | 16.772 | 22 | −585.20466 | 0.880 | 1.0343 |
| VASP | r2scan+rvv10 | 600 | Pb5Sn4B6O18 | 17.656 | 22 | −585.65941 | 0.256 | 0.4930 |
| VASP | r2scan+rvv10 | 600 | Pb5Sn4B6O18 | 18.086 | 22 | −585.73768 | 0.062 | 0.3450 |
| VASP | r2scan+rvv10 | 600 | Pb5Sn4B6O18 | 18.831 | 22 | −585.75492 | −0.136 | 0.3190 |
| VASP | r2scan+rvv10 | 600 | Pb5Sn4B6O18 | 18.529 | 22 | −585.76165 | −0.078 | 0.2819 |
| VASP | r2scan+rvv10 | 600 | Pb5Sn4B6O18 | 16.253 | 22 | −586.13789 | 0.307 | 0.3496 |
| VASP | r2scan+rvv10 | 600 | Pb5Sn4B6O18 | 16.602 | 22 | −586.18027 | 0.100 | 0.2436 |
| VASP | r2scan+rvv10 | 600 | Pb5Sn4B6O18 | 16.798 | 22 | −586.18372 | −0.002 | 0.2349 |
| VASP | r2scan+rvv10 | 600 | Pb5Sn4B6O18 | 16.432 | 22 | −585.85144 | 0.430 | 1.0837 |
| VASP | r2scan+rvv10 | 600 | Pb5Sn4B6O18 | 16.999 | 22 | −585.98421 | 0.065 | 0.7010 |
| VASP | r2scan+rvv10 | 600 | Pb5Sn4B6O18 | 17.429 | 22 | −585.99927 | −0.084 | 0.5291 |
| VASP | r2scan+rvv10 | 600 | Pb5Sn4B6O18 | 16.013 | 22 | −586.31685 | 0.120 | 0.4172 |
| VASP | r2scan+rvv10 | 600 | Pb5Sn4B6O18 | 16.179 | 22 | −586.32445 | 0.022 | 0.4028 |
| VASP | r2scan+rvv10 | 600 | Pb5Sn4B6O18 | 17.151 | 22 | −584.36336 | 1.430 | 1.8063 |
| VASP | r2scan+rvv10 | 600 | Pb5Sn4B6O18 | 18.349 | 22 | −585.41212 | 0.313 | 0.5562 |
| VASP | r2scan+rvv10 | 600 | Pb5Sn4B6O18 | 18.907 | 22 | −585.55313 | 0.057 | 0.3943 |
| VASP | r2scan+rvv10 | 600 | Pb5Sn4B6O18 | 19.895 | 22 | −585.58329 | −0.149 | 0.4881 |
| VASP | r2scan+rvv10 | 600 | Pb5Sn4B6O18 | 19.512 | 22 | −585.59168 | −0.094 | 0.4413 |
| VASP | r2scan+rvv10 | 600 | Pb5Sn4B6O18 | 16.253 | 22 | −586.16026 | 0.194 | 0.3460 |
| VASP | r2scan+rvv10 | 600 | Pb5Sn4B6O18 | 16.720 | 22 | −586.23008 | −0.096 | 0.2592 |
| VASP | r2scan+rvv10 | 600 | Pb5Sn4B6O18 | 17.031 | 22 | −584.75138 | 1.237 | 1.5871 |
| VASP | r2scan+rvv10 | 600 | Pb5Sn4B6O18 | 18.152 | 22 | −585.55762 | 0.225 | 0.5479 |
| VASP | r2scan+rvv10 | 600 | Pb5Sn4B6O18 | 18.615 | 22 | −585.64904 | 0.013 | 0.5634 |
| VASP | r2scan+rvv10 | 600 | Pb5Sn4B6O18 | 19.248 | 22 | −585.66614 | −0.137 | 0.6315 |
| VASP | r2scan+rvv10 | 600 | Pb5Sn4B6O18 | 16.991 | 22 | −584.75488 | 1.185 | 2.2572 |
| VASP | r2scan+rvv10 | 600 | Pb5Sn4B6O18 | 18.082 | 22 | −585.53204 | 0.255 | 0.6973 |
| VASP | r2scan+rvv10 | 600 | Pb5Sn4B6O18 | 18.571 | 22 | −585.63713 | 0.033 | 0.5584 |
| VASP | r2scan+rvv10 | 600 | Pb5Sn4B6O18 | 19.368 | 22 | −585.66073 | −0.152 | 0.6415 |
| VASP | r2scan+rvv10 | 600 | Pb5Sn4B6O18 | 19.096 | 22 | −585.66252 | −0.112 | 0.6210 |
| VASP | r2scan+rvv10 | 600 | Pb5Sn4B6O18 | 16.312 | 22 | −586.00136 | 0.275 | 0.7441 |
| VASP | r2scan+rvv10 | 600 | Pb5Sn4B6O18 | 16.750 | 22 | −586.07345 | 0.032 | 0.4661 |
| VASP | r2scan+rvv10 | 600 | Pb5Sn4B6O18 | 17.063 | 22 | −586.08131 | −0.088 | 0.4402 |
| VASP | r2scan+rvv10 | 600 | Pb5Sn4B6O18 | 16.085 | 22 | −586.38973 | 0.010 | 0.4000 |
| VASP | r2scan+rvv10 | 600 | Pb5Sn4B6O18 | 16.085 | 22 | −586.40436 | −0.028 | 0.3919 |
| VASP | r2scan+rvv10 | 600 | Pb5Sn4B6O18 | 16.768 | 22 | −586.30984 | −0.206 | 0.2998 |
| VASP | r2scan+rvv10 | 600 | Pb5Sn4B6O18 | 16.630 | 22 | −586.31132 | −0.152 | 0.2784 |
| VASP | r2scan+rvv10 | 600 | Pb5Sn4B6O18 | 16.995 | 22 | −586.14515 | −0.057 | 0.2597 |
| VASP | r2scan+rvv10 | 600 | Pb5Sn4B6O18 | 16.916 | 22 | −586.14734 | −0.035 | 0.2472 |
| VASP | r2scan+rvv10 | 600 | Pb5Sn4B6O18 | 17.223 | 22 | −586.05037 | −0.048 | 0.5769 |
| VASP | r2scan+rvv10 | 600 | Pb5Sn4B6O18 | 19.841 | 22 | −585.56133 | −0.113 | 0.5125 |
| VASP | r2scan+rvv10 | 600 | Pb5Sn4B6O18 | 17.049 | 22 | −586.09747 | −0.048 | 0.1878 |
| VASP | r2scan+rvv10 | 600 | Pb5Sn4B6O18 | 19.893 | 22 | −585.57419 | −0.138 | 0.6499 |
| VASP | r2scan+rvv10 | 600 | Pb5Sn4B6O18 | 19.777 | 22 | −585.58600 | −0.105 | 0.4433 |
